# A search for the whole electrode reaction for F3-15: ZnFeNiI6

Its self-consistent runs, the preliminary ones and those for corrections included. Energies and band edges depend on the cutoff and k-points, and different programs and functionals share no zero
| Program | Functional | Cutoff (eV) | Cell | Å³/atom | k-points | Energy (eV) | Pressure (GPa) | Largest force (eV/Å) |
| --- | --- | --- | --- | --- | --- | --- | --- | --- |
| VASP | r2scan+rvv10 (spin) | 500 | Fe2I4 | 43.465 | 6 | −129.61739 |  | 0.1242 |
| VASP | r2scan+rvv10 (spin) | 600 | Fe2I4 | 36.741 | 6 | −129.87530 | −0.025 | 0.0017 |
| VASP | r2scan+rvv10 (spin) | 600 | Fe2I4 | 36.615 | 6 | −129.87542 | 0.017 | 0.0024 |
| VASP | r2scan+rvv10 | 500 | Fe2I4 | 36.615 | 8 | −125.09241 |  | 1.5172 |
| VASP | r2scan+rvv10 (spin) | 500 | Fe2I4 | 36.615 | 8 | −129.78025 |  | 0.0238 |
| VASP | r2scan+rvv10 (spin) | 500 | Fe2I4 | 36.615 | 8 | −129.34293 |  | 0.2015 |
| VASP | r2scan+rvv10 (spin) | 500 | Fe4I8 | 36.615 | 8 | −259.59832 |  | 0.0259 |
| VASP | r2scan+rvv10 (spin) | 500 | Fe2I4 | 36.615 | 12 | −129.78137 |  | 0.0242 |
| VASP | r2scan+rvv10 (spin) | 500 | Fe4I8 | 36.615 | 10 | −258.79277 |  | 0.6674 |
| VASP | r2scan+rvv10 (spin) | 500 | Fe2I4 | 36.615 | 11 | −129.77487 |  | 0.0197 |
| VASP | r2scan+rvv10 (spin) | 500 | Fe4I8 | 36.615 | 6 | −259.57668 |  | 0.0182 |
| VASP | r2scan+rvv10 (spin) | 500 | Fe2I4 | 36.615 | 8 | −129.77435 |  | 0.0204 |
| VASP | r2scan+rvv10 (spin) | 600 | Fe4I8 | 36.615 | 21 | −259.84224 | −0.107 | 0.0173 |
| VASP | r2scan+rvv10 (spin) | 500 | Fe2I4 | 43.465 | 15 | −129.62694 |  | 0.1186 |
| VASP | r2scan+rvv10 (spin) | 500 | Fe2I4 | 43.465 | 15 | −129.21997 |  | 0.0647 |
| VASP | r2scan+rvv10 (spin) | 500 | Fe4I8 | 43.465 | 18 | −258.47339 |  | 0.6695 |
| VASP | r2scan+rvv10 (spin) | 500 | Fe2I4 | 43.465 | 17 | −129.62748 |  | 0.1183 |
| VASP | r2scan+rvv10 (spin) | 500 | Ni1I2 | 31.645 | 10 | −62.00723 |  | 0.0360 |
| VASP | r2scan+rvv10 (spin) | 600 | Ni1I2 | 30.283 | 8 | −62.02016 | −0.007 | 0.0027 |
| VASP | r2scan+rvv10 (spin) | 600 | Ni1I2 | 29.534 | 10 | −62.05691 | 0.017 | 0.0041 |
| VASP | r2scan+rvv10 (spin) | 600 | Ni1I2 | 29.534 | 35 | −62.05721 | 0.094 | 0.0042 |
| VASP | r2scan+rvv10 | 500 | Ni1I2 | 29.534 | 16 | −61.14193 |  | 0.2919 |
| VASP | r2scan+rvv10 (spin) | 500 | Ni1I2 | 29.534 | 16 | −62.02269 |  | 0.0076 |
| VASP | r2scan+rvv10 (spin) | 500 | Ni2I4 | 29.534 | 20 | −123.99535 |  | 0.0315 |
| VASP | r2scan+rvv10 (spin) | 500 | Ni2I4 | 29.534 | 10 | −124.07181 |  | 0.0056 |
| VASP | r2scan+rvv10 (spin) | 500 | Ni1I2 | 29.534 | 20 | −62.02519 |  | 0.0069 |
| VASP | r2scan+rvv10 (spin) | 500 | Ni2I4 | 29.534 | 21 | −124.01363 |  | 0.0403 |
| VASP | r2scan+rvv10 (spin) | 600 | Ni2I4 | 29.534 | 20 | −124.13534 | 0.014 | 0.0090 |
| VASP | r2scan+rvv10 (spin) | 500 | Zn16I32 | 40.875 | 3 | −946.56998 |  | 0.0246 |
| VASP | r2scan+rvv10 | 600 | Zn16I32 | 37.110 | 3 | −947.02758 | 0.010 | 0.0021 |
| VASP | r2scan+rvv10 | 600 | Zn16I32 | 37.110 | 5 | −947.13273 | −0.061 | 0.0105 |
| VASP | r2scan+rvv10 (spin) | 500 | Fe1Ni1 | 11.141 | 30 | −27.74174 |  | 0.0000 |
| VASP | r2scan+rvv10 (spin) | 600 | Fe1Ni1 | 10.987 | 90 | −27.83966 | 0.121 | 0.0000 |
| VASP | r2scan+rvv10 | 500 | Fe1Ni1 | 10.987 | 168 | −26.35288 |  | 0.0000 |
| VASP | r2scan+rvv10 (spin) | 500 | Fe1Ni1 | 10.987 | 168 | −27.74136 |  | 0.0000 |
| VASP | r2scan+rvv10 (spin) | 500 | Fe2Ni2 | 10.987 | 100 | −54.21281 |  | 0.0000 |
| VASP | r2scan+rvv10 (spin) | 500 | Fe1Ni1 | 10.987 | 180 | −27.74056 |  | 0.0000 |
| VASP | r2scan+rvv10 (spin) | 500 | Fe2Ni2 | 10.987 | 105 | −54.93056 |  | 0.0000 |
| VASP | r2scan+rvv10 (spin) | 500 | Fe1Ni1 | 10.987 | 189 | −27.74036 |  | 0.0000 |
| VASP | r2scan+rvv10 (spin) | 500 | Fe2Ni2 | 10.987 | 180 | −54.83879 |  | 0.0000 |
| VASP | r2scan+rvv10 (spin) | 500 | Fe2Ni2 | 10.987 | 100 | −54.72227 |  | 0.0000 |
| VASP | r2scan+rvv10 (spin) | 500 | Fe1Ni1 | 10.987 | 195 | −27.74266 |  | 0.0000 |
| VASP | r2scan+rvv10 (spin) | 500 | Fe2Ni2 | 10.987 | 185 | −54.53595 |  | 0.0000 |
| VASP | r2scan+rvv10 (spin) | 500 | Fe1Ni1 | 10.987 | 205 | −27.74255 |  | 0.0000 |
| VASP | r2scan+rvv10 (spin) | 600 | Fe1Ni1 | 10.987 | 432 | −27.83192 | 0.427 | 0.0000 |
| VASP | r2scan+rvv10 (spin) | 500 | Li1I1 | 26.575 | 10 | −31.13830 |  | 0.0000 |
| VASP | r2scan+rvv10 | 600 | Li1I1 | 26.802 | 8 | −31.13117 | −0.007 | 0.0000 |
| VASP | r2scan+rvv10 | 600 | Li1I1 | 26.802 | 20 | −31.14551 | −0.154 | 0.0000 |
| VASP | r2scan+rvv10 (spin) | 500 | Li2Zn2 | 14.240 | 10 | −25.86136 |  | 0.0000 |
| VASP | r2scan+rvv10 | 600 | Li2Zn2 | 14.127 | 10 | −25.86707 | −0.041 | 0.0000 |
| VASP | r2scan+rvv10 (spin) | 500 | Li2Zn2 | 14.127 | 22 | −25.86772 |  | 0.0000 |
| VASP | r2scan+rvv10 | 500 | Li2Zn2 | 14.127 | 22 | −25.86775 |  | 0.0000 |
| VASP | r2scan+rvv10 | 600 | Li2Zn2 | 14.127 | 73 | −25.89588 | −0.266 | 0.0000 |
| VASP | r2scan+rvv10 (spin) | 500 | Fe8Ni1 | 11.625 | 15 | −134.06046 |  | 0.2262 |
| VASP | r2scan+rvv10 (spin) | 600 | Fe8Ni1 | 11.314 | 15 | −134.66589 | −0.147 | 0.0017 |
| VASP | r2scan+rvv10 | 500 | Fe8Ni1 | 11.314 | 48 | −124.21057 |  | 0.2857 |
| VASP | r2scan+rvv10 (spin) | 500 | Fe8Ni1 | 11.314 | 48 | −134.19112 |  | 0.1434 |
| VASP | r2scan+rvv10 (spin) | 500 | Fe8Ni1 | 11.314 | 48 | −131.32563 |  | 0.8798 |
| VASP | r2scan+rvv10 (spin) | 500 | Fe8Ni1 | 11.314 | 48 | −134.19112 |  | 0.1428 |
| VASP | r2scan+rvv10 (spin) | 500 | Fe8Ni1 | 11.314 | 104 | −131.21031 |  | 0.7954 |
| VASP | r2scan+rvv10 (spin) | 500 | Fe8Ni1 | 11.314 | 48 | −131.32563 |  | 0.8796 |
| VASP | r2scan+rvv10 (spin) | 500 | Fe16Ni2 | 11.314 | 34 | −263.83687 |  | 0.5929 |
| VASP | r2scan+rvv10 (spin) | 500 | Fe8Ni1 | 11.314 | 49 | −134.16830 |  | 0.1531 |
| VASP | r2scan+rvv10 (spin) | 500 | Fe16Ni2 | 11.314 | 34 | −263.83687 |  | 0.5930 |
| VASP | r2scan+rvv10 (spin) | 600 | Fe8Ni1 | 11.314 | 78 | −134.72317 | 2.320 | 0.1276 |
| VASP | r2scan+rvv10 (spin) | 600 | Fe8Ni1 | 11.438 | 78 | −134.73354 | 0.140 | 0.0076 |
| VASP | r2scan+rvv10 (spin) | 500 | Zn1Fe4Ni5 | 11.256 | 15 | −132.14442 |  | 0.2034 |
| VASP | r2scan+rvv10 (spin) | 600 | Zn1Fe4Ni5 | 11.126 | 24 | −132.45905 | 0.184 | 0.0148 |
| VASP | r2scan+rvv10 | 500 | Zn1Fe4Ni5 | 11.126 | 51 | −126.51001 |  | 0.6951 |
| VASP | r2scan+rvv10 (spin) | 500 | Zn1Fe4Ni5 | 11.126 | 51 | −132.10790 |  | 0.0379 |
| VASP | r2scan+rvv10 (spin) | 500 | Zn1Fe4Ni5 | 11.126 | 51 | −132.10790 |  | 0.0373 |
| VASP | r2scan+rvv10 (spin) | 500 | Zn1Fe4Ni5 | 11.126 | 51 | −131.10963 |  | 0.4389 |
| VASP | r2scan+rvv10 (spin) | 500 | Zn2Fe8Ni10 | 11.126 | 32 | −261.00941 |  | 0.4826 |
| VASP | r2scan+rvv10 (spin) | 500 | Zn1Fe4Ni5 | 11.126 | 63 | −132.11085 |  | 0.0346 |
| VASP | r2scan+rvv10 (spin) | 500 | Zn1Fe4Ni5 | 11.126 | 51 | −131.57146 |  | 0.5429 |
| VASP | r2scan+rvv10 (spin) | 500 | Zn1Fe4Ni5 | 11.126 | 51 | −131.36794 |  | 0.3324 |
| VASP | r2scan+rvv10 (spin) | 500 | Zn2Fe8Ni10 | 11.126 | 30 | −262.12873 |  | 0.1299 |
| VASP | r2scan+rvv10 (spin) | 500 | Zn1Fe4Ni5 | 11.126 | 55 | −132.11798 |  | 0.0511 |
| VASP | r2scan+rvv10 (spin) | 500 | Zn2Fe8Ni10 | 11.126 | 33 | −264.17010 |  | 0.1334 |
| VASP | r2scan+rvv10 (spin) | 500 | Zn2Fe8Ni10 | 11.126 | 30 | −261.51999 |  | 0.6371 |
| VASP | r2scan+rvv10 (spin) | 600 | Zn1Fe4Ni5 | 11.126 | 95 | −132.50553 | 0.077 | 0.0273 |
| VASP | r2scan+rvv10 (spin) | 500 | Li3Zn4Ni2 | 12.447 | 12 | −72.46154 |  | 0.0935 |
| VASP | r2scan+rvv10 | 600 | Li3Zn4Ni2 | 12.373 | 13 | −72.51985 | 0.066 | 0.0168 |
| VASP | r2scan+rvv10 (spin) | 500 | Li3Zn4Ni2 | 12.373 | 31 | −72.48141 |  | 0.0811 |
| VASP | r2scan+rvv10 | 500 | Li3Zn4Ni2 | 12.373 | 31 | −72.48140 |  | 0.0813 |
| VASP | r2scan+rvv10 | 600 | Li3Zn4Ni2 | 12.373 | 54 | −72.54511 | −0.077 | 0.0536 |
| VASP | r2scan+rvv10 (spin) | 500 | Zn1Ni1 | 11.581 | 30 | −21.33006 |  | 0.0000 |
| VASP | r2scan+rvv10 | 600 | Zn1Ni1 | 11.433 | 90 | −21.37925 | 0.107 | 0.0000 |
| VASP | r2scan+rvv10 (spin) | 500 | Zn1Ni1 | 11.433 | 164 | −21.35318 |  | 0.0000 |
| VASP | r2scan+rvv10 | 500 | Zn1Ni1 | 11.433 | 164 | −21.35317 |  | 0.0000 |
| VASP | r2scan+rvv10 | 600 | Zn1Ni1 | 11.433 | 420 | −21.38068 | 0.105 | 0.0000 |
| VASP | r2scan+rvv10 (spin) | 500 | Li1Zn2Ni1 | 12.265 | 10 | −34.21598 |  | 0.0000 |
| VASP | r2scan+rvv10 (spin) | 600 | Li1Zn2Ni1 | 12.037 | 16 | −34.33168 | 0.044 | 0.0000 |
| VASP | r2scan+rvv10 (spin) | 600 | Li1Zn2Ni1 | 12.047 | 16 | −34.33136 | −0.099 | 0.0000 |
| VASP | r2scan+rvv10 (spin) | 500 | Li1Zn2Ni1 | 12.037 | 29 | −34.24910 |  | 0.0000 |
| VASP | r2scan+rvv10 | 500 | Li1Zn2Ni1 | 12.037 | 29 | −34.24911 |  | 0.0000 |
| VASP | r2scan+rvv10 | 600 | Li1Zn2Ni1 | 12.037 | 84 | −34.29974 | 0.104 | 0.0000 |
